# The study of a defect in HSE06 for S1: ZnSb12O19

Its self-consistent runs, the preliminary ones and those for corrections included. Energies and band edges depend on the program, functional, cutoff and k-points. A gap that is reported also takes in k-points off these meshes. Identical rows are listed once. VASP's pressures are less well converged than its energies
| Program | Functional | Cutoff (eV) | Cell | Å³/atom | k-points | Energy (eV) | Band edges on its mesh (eV) | Pressure (GPa) | Largest force (eV/Å) |
| --- | --- | --- | --- | --- | --- | --- | --- | --- | --- |
| Our DFT code | r2scan+rvv10 | 500 | Zn2Sb24O38 | 16.831 | 7 | −184165.92221 | 6.9575 9.8748 | −0.552 | 0.1358 |
| Our DFT code | r2scan+rvv10 | 500 | Zn2Sb24O38 | 16.768 | 7 | −184165.93376 | 7.0127 9.9368 | −0.000 | 0.0044 |
| Our DFT code | r2scan+rvv10 | 500 | Zn2Sb24O38 | 16.768 | 23 | −184165.93378 | 7.0170 9.9386 | −0.000 | 0.0043 |
| Our DFT code | r2scan (the frozen core as stored) | 500 | Zn2Sb24O38 | 16.768 | 7 | −184225.54245 | 7.0291 9.9975 | 1.070 | 0.0550 |
| Our DFT code | r2scan (the frozen core as stored) | 500 | Zn2Sb24O38 | 16.768 | 23 | −184225.54248 | 7.0333 9.9983 | 1.070 | 0.0550 |
| Our DFT code | r2scan (the frozen core as stored) | 500 | Zn2Sb24O38 | 16.768 | 23 | −184225.54248 | 7.0333 9.9983 |  |  |
| Our DFT code | hse06 (the frozen core as stored) | 500 | Zn2Sb24O38 | 16.768 | 4 | −183904.69237 | 6.5994 10.2507 |  |  |
| Our DFT code | r2scan (the frozen core as stored) | 500 | Zn2Sb24O38 | 16.768 | 10 | −184225.54242 | 7.0291 9.9841 | 1.070 | 0.0551 |
| VASP | r2scan | 420 | Zn2Sb24O38 | 16.768 | 10 | −952.58873 |  | −0.761 | 0.1094 |
| VASP | r2scan+rvv10 | 420 | Zn2Sb24O38 | 16.768 | 10 | −940.96966 |  | −1.633 | 0.1736 |
| Our DFT code | r2scan | 500 | Zn2Sb24O38 | 16.768 | 7 | −184225.59279 | 7.0296 9.9970 | 1.066 | 0.0565 |
| Our DFT code | r2scan | 500 | Zn2Sb24O38 | 16.768 | 23 | −184225.59281 | 7.0339 9.9977 | 1.066 | 0.0565 |
| Our DFT code | r2scan | 500 | Zn2Sb24O38 | 16.768 | 7 | −184225.59279 | 7.0296 9.9970 |  |  |
| Our DFT code | r2scan | 500 | Zn2Sb24O38 | 16.768 | 10 | −184225.59266 | 7.0296 9.9977 |  |  |

Its other runs
| Program | Run | Functional | Cutoff or basis | Atoms | k-mesh | Charge | Energy (eV) | Levels round the gap (eV) |
| --- | --- | --- | --- | --- | --- | --- | --- | --- |
| VASP | supercell | pbesol | 420 eV | 64 | one point |  | −395.47108 | 4.124 4.207 6.900 7.039 |
| VASP | supercell | pbesol | 420 eV | 64 | one point | +1 | −398.07365 | 4.114 4.220 6.528 6.934 |
| VASP | supercell | pbesol | 420 eV | 64 | one point | +1 | −398.17781 | 4.099 4.198 6.851 7.020 |
| VASP | supercell | pbesol | 420 eV | 64 | one point | +1 | −398.50907 | 4.111 4.194 6.918 7.028 |
| VASP | supercell | pbesol | 420 eV | 64 | one point | -1 | −385.50381 | 4.257 5.956 6.829 6.964 |
| VASP | supercell | pbesol | 420 eV | 64 | one point | -1 | −385.41544 | 4.186 5.851 6.898 7.071 |
| VASP | supercell | pbesol | 420 eV | 64 | one point | -1 | −385.41231 | 4.189 5.830 6.903 7.074 |
| VASP | supercell | pbesol | 420 eV | 64 | one point | -1 | −385.50496 | 4.265 5.934 6.826 6.964 |
| VASP | supercell | pbesol | 420 eV | 64 | one point | -1 | −385.38015 | 4.265 5.923 6.845 6.965 |
| VASP | supercell | pbesol | 420 eV | 64 | one point |  | −391.72813 | 4.197 6.644 6.948 6.989; 4.111 4.210 6.871 6.992 |
| VASP | supercell | pbesol | 420 eV | 64 | one point |  | −391.82854 | 4.182 6.151 6.948 7.027; 4.146 4.191 6.625 6.982 |
| VASP | supercell | pbesol | 420 eV | 64 | one point |  | −391.63888 | 4.168 6.538 6.883 7.017; 4.104 4.182 6.870 6.897 |
| VASP | supercell | r2scan+rvv10 | 420 eV | 64 | one point |  | −940.96348 | 3.947 4.041 7.109 7.299 |
| VASP | supercell | r2scan+rvv10 | 420 eV | 64 | one point | +1 | −944.36536 | 3.930 4.034 7.139 7.302 |
| VASP | supercell | r2scan+rvv10 | 420 eV | 64 | one point | -1 | −931.13288 | 4.147 5.976 7.068 7.178 |
| VASP | supercell | r2scan+rvv10 | 420 eV | 64 | one point |  | −937.62880 | 4.031 6.098 7.212 7.263; 3.998 4.043 6.949 7.253 |
| VASP | supercell distorted for a carrier | pbesol | 420 eV | 64 | one point | +1 | −397.74262 | 4.078 4.210 5.887 6.949 |
| VASP | supercell distorted for a carrier | pbesol | 420 eV | 64 | one point | +1 | −397.78354 | 4.186 4.279 5.899 6.912 |
| VASP | supercell distorted for a carrier | pbesol | 420 eV | 64 | one point | +1 | −398.11545 | 4.162 4.270 6.396 6.818 |
| VASP | supercell distorted for a carrier | r2scan+rvv10 | 420 eV | 64 | one point | +1 | −943.59466 | 4.023 4.133 6.035 7.127 |
| VASP | supercell distorted for a carrier | r2scan+rvv10 | 420 eV | 64 | one point | +1 | −943.45242 | 3.933 4.058 5.913 7.181 |
| VASP | supercell | pbesol | 420 eV | 64 | one point | +1 | −398.51077 | 4.107 4.192 6.921 7.031 |
| VASP | supercell | pbesol | 420 eV | 64 | one point | +1 | −398.51424 | 4.109 4.196 6.923 7.029 |
| VASP | supercell | pbesol | 420 eV | 64 | one point |  | −395.46897 | 4.121 4.206 6.895 7.043 |
| VASP | supercell | hse06 | 420 eV | 64 | one point | +1 | −476.30963 | 3.443 3.543 7.405 7.547 |
| VASP | supercell | hse06 | 420 eV | 64 | one point |  | −473.71652 | 3.462 3.549 7.371 7.539 |
| VASP | supercell | hse06 | 420 eV | 64 | one point |  | −469.46834 | 3.544 5.875 7.452 7.503; 3.511 3.558 7.181 7.492 |
| VASP | supercell | hse06 | 420 eV | 64 | one point | -1 | −462.95875 | 3.672 5.698 7.297 7.426 |
| VASP | supercell | hse06 | 420 eV | 64 | one point |  | −469.27338 | 3.542 6.060 7.394 7.513; 3.440 3.555 7.227 7.472 |
